# A search for the whole electrode reaction for F1-1: SrNb5Pt3

Its self-consistent runs, the preliminary ones and those for corrections included. Energies and band edges depend on the cutoff and k-points, and different programs and functionals share no zero
| Program | Functional | Cutoff (eV) | Cell | Å³/atom | k-points | Energy (eV) | Pressure (GPa) | Largest force (eV/Å) |
| --- | --- | --- | --- | --- | --- | --- | --- | --- |
| VASP | r2scan+rvv10 (spin) | 500 | Nb6Pt2 | 17.284 | 6 | −261.27326 |  | 0.0000 |
| VASP | r2scan+rvv10 | 600 | Nb6Pt2 | 17.170 | 8 | −261.38094 | 0.097 | 0.0000 |
| VASP | r2scan+rvv10 (spin) | 500 | Nb6Pt2 | 17.170 | 19 | −261.22755 |  | 0.0000 |
| VASP | r2scan+rvv10 | 500 | Nb6Pt2 | 17.170 | 19 | −261.22755 |  | 0.0000 |
| VASP | r2scan+rvv10 | 600 | Nb6Pt2 | 17.170 | 28 | −261.33000 | 0.019 | 0.0000 |
| VASP | r2scan+rvv10 (spin) | 500 | Nb1Pt1 | 16.239 | 24 | −78.33427 |  | 0.0000 |
| VASP | r2scan+rvv10 | 600 | Nb1Pt1 | 16.021 | 72 | −78.41189 | 0.165 | 0.0000 |
| VASP | r2scan+rvv10 (spin) | 500 | Nb1Pt1 | 16.021 | 126 | −78.39079 |  | 0.0000 |
| VASP | r2scan+rvv10 | 500 | Nb1Pt1 | 16.021 | 126 | −78.39079 |  | 0.0000 |
| VASP | r2scan+rvv10 | 600 | Nb1Pt1 | 16.021 | 312 | −78.41204 | 0.309 | 0.0000 |
| VASP | r2scan+rvv10 (spin) | 500 | Sr9Pt6 | 29.553 | 4 | −493.88425 |  | 0.1117 |
| VASP | r2scan+rvv10 | 600 | Sr9Pt6 | 29.251 | 6 | −494.07357 | −0.004 | 0.0095 |
| VASP | r2scan+rvv10 (spin) | 500 | Sr9Pt6 | 29.251 | 14 | −494.00170 |  | 0.0333 |
| VASP | r2scan+rvv10 | 500 | Sr9Pt6 | 29.251 | 14 | −494.00170 |  | 0.0327 |
| VASP | r2scan+rvv10 | 600 | Sr9Pt6 | 29.251 | 23 | −494.04444 | −0.077 | 0.0365 |
| VASP | r2scan+rvv10 (spin) | 500 | Nb13Pt3 | 17.556 | 3 | −495.84868 |  | 0.0527 |
| VASP | r2scan+rvv10 (spin) | 600 | Nb13Pt3 | 17.423 | 4 | −496.16641 | 0.088 | 0.0077 |
| VASP | r2scan+rvv10 (spin) | 600 | Nb13Pt3 | 17.421 | 4 | −496.16657 | 0.110 | 0.0078 |
| VASP | r2scan+rvv10 (spin) | 500 | Nb13Pt3 | 17.423 | 11 | −495.90884 |  | 0.0317 |
| VASP | r2scan+rvv10 | 500 | Nb13Pt3 | 17.423 | 11 | −495.90886 |  | 0.0327 |
| VASP | r2scan+rvv10 | 600 | Nb13Pt3 | 17.423 | 18 | −496.12413 | 0.255 | 0.0144 |
| VASP | r2scan+rvv10 (spin) | 500 | Sr1Li8Pt4 | 16.284 | 8 | −262.74369 |  | 0.0584 |
| VASP | r2scan+rvv10 | 600 | Sr1Li8Pt4 | 16.117 | 9 | −262.94612 | −0.039 | 0.0137 |
| VASP | r2scan+rvv10 (spin) | 500 | Sr1Li8Pt4 | 16.117 | 19 | −262.71778 |  | 0.0207 |
| VASP | r2scan+rvv10 | 500 | Sr1Li8Pt4 | 16.117 | 19 | −262.71778 |  | 0.0210 |
| VASP | r2scan+rvv10 | 600 | Sr1Li8Pt4 | 16.117 | 36 | −262.86046 | −0.161 | 0.0497 |
| VASP | r2scan+rvv10 | 600 | Sr1Li8Pt4 | 16.217 | 36 | −262.88289 | −0.039 | 0.0095 |
| VASP | r2scan+rvv10 (spin) | 500 | Li4Pt2Sr2 | 21.454 | 12 | −161.34568 |  | 0.2863 |
| VASP | r2scan+rvv10 | 600 | Li4Pt2Sr2 | 21.186 | 16 | −161.39578 | −0.010 | 0.0033 |
| VASP | r2scan+rvv10 | 600 | Li4Pt2Sr2 | 21.186 | 60 | −161.42401 | 0.033 | 0.0449 |
| VASP | r2scan+rvv10 (spin) | 500 | Li30Pt8 | 14.686 | 3 | −543.35881 |  | 0.0483 |
| VASP | r2scan+rvv10 | 600 | Li30Pt8 | 14.769 | 4 | −543.62569 | −0.006 | 0.0023 |
| VASP | r2scan+rvv10 | 600 | Li30Pt8 | 14.769 | 10 | −543.53616 | −0.128 | 0.0166 |
| VASP | r2scan+rvv10 (spin) | 500 | Sr2Li1Pt2 | 23.522 | 15 | −149.07705 |  | 0.0735 |
| VASP | r2scan+rvv10 | 600 | Sr2Li1Pt2 | 23.059 | 17 | −149.01731 | 0.054 | 0.0173 |
| VASP | r2scan+rvv10 (spin) | 500 | Sr2Li1Pt2 | 23.059 | 48 | −149.02230 |  | 0.0318 |
| VASP | r2scan+rvv10 | 500 | Sr2Li1Pt2 | 23.059 | 48 | −149.02230 |  | 0.0316 |
| VASP | r2scan+rvv10 | 600 | Sr2Li1Pt2 | 23.059 | 84 | −149.04559 | 0.080 | 0.0266 |
| VASP | r2scan+rvv10 | 600 | Sr2Li1Pt2 | 23.110 | 84 | −149.05232 | 0.009 | 0.0065 |
| VASP | r2scan+rvv10 (spin) | 500 | Sr3Li3Pt6 | 18.638 | 5 | −386.87252 |  | 0.0340 |
| VASP | r2scan+rvv10 | 600 | Sr3Li3Pt6 | 18.292 | 8 | −387.07136 | 0.133 | 0.0131 |
| VASP | r2scan+rvv10 (spin) | 500 | Sr3Li3Pt6 | 18.292 | 16 | −386.76934 |  | 0.0074 |
| VASP | r2scan+rvv10 | 500 | Sr3Li3Pt6 | 18.292 | 16 | −386.76934 |  | 0.0074 |
| VASP | r2scan+rvv10 | 600 | Sr3Li3Pt6 | 18.292 | 28 | −386.80211 | 0.203 | 0.0251 |
| VASP | r2scan+rvv10 (spin) | 500 | Sr6Li2Pt6 | 24.582 | 9 | −442.77576 |  | 0.1535 |
| VASP | r2scan+rvv10 | 600 | Sr6Li2Pt6 | 24.213 | 11 | −442.77598 | −0.020 | 0.0098 |
| VASP | r2scan+rvv10 (spin) | 500 | Sr6Li2Pt6 | 24.213 | 23 | −442.71150 |  | 0.0564 |
| VASP | r2scan+rvv10 | 500 | Sr6Li2Pt6 | 24.213 | 23 | −442.71151 |  | 0.0571 |
| VASP | r2scan+rvv10 | 600 | Sr6Li2Pt6 | 24.213 | 40 | −442.83287 | −0.067 | 0.0232 |
